# Thermal conductivity of the lattice: Ho2Re3H18, polymorph S10

The DFT runs are in VASP (r²SCAN+rVV10).

The nominal charges in Ho2Re3H18 are Ho +3, Re +4 and H -1.

Thermal conductivity of the lattice of polymorph S10, from three-phonon and isotope scattering in the learned potential (phono3py, relaxation times, with the terms between branches)
| T (K) | Mean over directions (W/(m K)) | Share from coherence between branches |
| --- | --- | --- |
| 100 | 3.87 | 2% |
| 200 | 1.77 | 14% |
| 300 | 1.31 | 31% |
| 600 | 1.13 | 64% |
| 900 | 1.16 | 77% |

At 300 K, in W/(m K)
| Mean | Error bar | Along a | Along b | Along c | Mean with 30 nm grains |
| --- | --- | --- | --- | --- | --- |
| 1.3 | ±0.7 | 1.71 | 1.21 | 1.04 | 1.01 |

Sources of the error bar of S10, added in quadrature
| Source | Arithmetic | Change (W/(m K)) |
| --- | --- | --- |
| Mesh, carried on to an endless one | (1.311 − 1.146)/(∛(84/45) − 1) | 0.713 |
| Range of the constants | 1.158 − 1.146 | 0.012 |
| The potential against DFT, in the particle part | 0.910 × (0.98²/1.01^3.5 − 1) | −0.066 |
| The potential against DFT, in the coherence | 0.401 × (1/√1.01 − 1) | −0.002 |

Diffusivity κ/C and effusivity √(κC) of S10, from the mean conductivity and the harmonic heat capacity
| T (K) | κ (W/(m K)) | C (MJ/(m³ K)) | Diffusivity (mm²/s) | Effusivity (W √s/(m² K)) |
| --- | --- | --- | --- | --- |
| 100 | 3.87 | 1.06 | 3.64 | 2030 |
| 300 | 1.31 | 2.30 | 0.569 | 1740 |
| 600 | 1.13 | 3.67 | 0.308 | 2040 |

The modes of S10 at 300 K, with medians weighted by the heat carried as particles
| Median frequency (THz) | Speed (km/s) | Lifetime (ps) | Mean free path (nm) |
| --- | --- | --- | --- |
| 1.3 | 1.81 | 8.0 | 15 |

Anharmonicity of S10
| T (K) | Width ÷ frequency, capped at 100%, mean by heat capacity | Heat capacity in overdamped modes | Anharmonic share of the rms force |
| --- | --- | --- | --- |
| 100 | 0.7% | 0.0% | 35% |
| 300 | 6.5% | 0.0% | 37% |
| 600 | 14.0% | 0.1% | 45% |

The potential's forces over r²SCAN+rVV10's, in a shaken cell of S10
| Part | Ratio | Rms miss |
| --- | --- | --- |
| Harmonic | 1.01 | 3% |
| Anharmonic | 0.98 | 4% |

Limits and warnings
The bar is the mean's alone, and covers the mesh and the range of the third-order constants, and the potential's difference from DFT. It doesn't cover the harmonic supercell's size, four-phonon scattering, the shift of frequencies with temperature or defects, which may matter more.
In S10 a coarser mesh changes the value at 300 K by −13%, so it isn't converged to better than that.
In S10 45% of the rms force at 600 K isn't harmonic, so its values at that temperature and above are rough.
For Ho in S10 48% of the rms force isn't harmonic at 100 K, so that element's motion is rough from there.
No separate long-range electric term is added to the phonons, so the splitting of longitudinal from transverse optical modes is missing at Γ and rough near it.
The values are for a perfect crystal, and assume that the phase survives at each temperature.

Wall time and hardware
The test of anharmonicity, the third-order constants and phono3py's three runs, in the learned potential, for S10 (46 atoms in the cell): 1,668 s on one H100 and 20 CPU cores, both shared with up to five other calculations.
Three self-consistent points with forces in r²SCAN+rVV10 (VASP, without symmetry), for S10 (46 atoms in the cell): 4 min on 60 CPU cores.


